# Searches of neighbouring compositions: Si3Sn2Se9O

DFT here is VASP in r²SCAN+rVV10. “The potential” is a learned interatomic potential.

SiSnSe3, as DFT relaxed it:
P21/c; a 7.504, b 10.890, c 7.012, α 90.0, β 105.8, γ 90.0
Si 4e 0.688 0.215 0.511
Sn 4e 0.869 0.938 0.218
Se 4e 0.770 0.015 0.578
Se 4e 0.952 0.324 0.592
Se 4e 0.490 0.223 0.193
Si has 4 Se at 2.25–2.32 Å; Sn has 5 Se at 2.75–3.28 Å.

The relaxation of SiSnSe3 on the coarser k-mesh, printed by the script:
step   energy/eV  volume/Å³  force/(eV/Å)  pressure/GPa  cycles
   1  -311.66843    534.623         0.121         1.063      10
   2  -311.68458    545.369        0.1196         0.736      12
   3  -311.66113    560.607        0.1381        -0.519      10
   4  -311.71295    551.958        0.0155        -0.026      12
   5  -311.71346    551.482        0.0041          0.02       9

VASP's OSZICAR for SiSnSe3, on the final 4×3×2 k-mesh:
       N       E                     dE             d eps       ncg     rms          rms(c)
DAV:   1    -0.311742923228E+03   -0.31174E+03   -0.38337E+00  5016   0.136E+01    0.293E+00
DAV:   2    -0.311701821137E+03    0.41102E-01   -0.35411E-01  5008   0.414E+00    0.219E+00
DAV:   3    -0.311724183209E+03   -0.22362E-01   -0.22360E-01  5200   0.200E+00    0.506E-01
DAV:   4    -0.311719393294E+03    0.47899E-02   -0.44421E-02  4840   0.136E+00    0.344E-01
DAV:   5    -0.311719300953E+03    0.92341E-04   -0.64909E-03  4896   0.564E-01    0.667E-02
DAV:   6    -0.311719232332E+03    0.68621E-04   -0.50691E-04  5240   0.172E-01    0.427E-02
DAV:   7    -0.311718963415E+03    0.26892E-03   -0.16283E-04  4248   0.637E-02    0.115E-02
DAV:   8    -0.311718952353E+03    0.11062E-04   -0.33324E-06  2456   0.320E-02    0.395E-03
DAV:   9    -0.311718909470E+03    0.42883E-04   -0.43994E-06  2392   0.347E-02    0.149E-03
DAV:  10    -0.311718908539E+03    0.93116E-06   -0.36863E-06  2224   0.439E-02
   1 F= -.31171891E+03 E0= -.31171891E+03  d E =-.954095E-21

Si2SnSe6, as DFT relaxed it:
P-1; a 6.641, b 6.654, c 13.410, α 76.2, β 77.4, γ 60.5
Si 2i 0.980 0.148 0.570
Si 2i 0.228 0.059 0.800
Sn 2i 0.568 0.397 0.796
Se 2i 0.642 0.475 0.601
Se 2i 0.302 0.112 0.624
Se 2i 0.954 0.807 0.608
Se 2i 0.198 0.355 0.870
Se 2i 0.904 0.015 0.867
Se 2i 0.524 0.733 0.876
Si has 4 Se at 2.27–2.29 Å; Sn has 4 Se at 2.53–2.57 Å.

The relaxation of Si2SnSe6 on the coarser k-mesh, printed by the script:
step   energy/eV  volume/Å³  force/(eV/Å)  pressure/GPa  cycles
   1  -261.61815    480.607        0.1607         1.157      11
   2  -261.64358    490.277        0.1643         0.766      10
   3  -261.61677    502.235        0.1633        -0.183      10
   4  -261.66201    498.012        0.0591         -0.18      10
   5  -261.66459    497.055        0.0156          0.02       9

VASP's OSZICAR for Si2SnSe6, on the final 4×4×2 k-mesh:
       N       E                     dE             d eps       ncg     rms          rms(c)
DAV:   1    -0.261733832501E+03   -0.26173E+03   -0.33927E+00  5360   0.126E+01    0.339E+00
DAV:   2    -0.261666845875E+03    0.66987E-01   -0.22317E-01  5736   0.351E+00    0.230E+00
DAV:   3    -0.261675421259E+03   -0.85754E-02   -0.15223E-01  5560   0.222E+00    0.448E-01
DAV:   4    -0.261670600414E+03    0.48208E-02   -0.30704E-02  5688   0.103E+00    0.242E-01
DAV:   5    -0.261670665801E+03   -0.65387E-04   -0.27056E-03  5584   0.457E-01    0.743E-02
DAV:   6    -0.261670599421E+03    0.66380E-04   -0.26557E-04  5488   0.127E-01    0.277E-02
DAV:   7    -0.261670548725E+03    0.50696E-04   -0.59999E-05  4736   0.417E-02    0.634E-03
DAV:   8    -0.261670549445E+03   -0.72096E-06   -0.33314E-06  2344   0.267E-02
   1 F= -.26167055E+03 E0= -.26167055E+03  d E =-.116018E-21

SiSnSe4, as DFT relaxed it:
I-4; a 5.875, b 5.875, c 9.827, α 90.0, β 90.0, γ 90.0
Si 2a 0.000 0.000 0.000
Sn 2d 0.500 0.000 0.250
Se 8g 0.250 0.280 0.382
Si has 4 Se at 2.28 Å; Sn has 4 Se at 2.56 Å.

The relaxation of SiSnSe4 on the coarser k-mesh, printed by the script:
step  energy/eV  volume/Å³  force/(eV/Å)  pressure/GPa  cycles
   1   -92.3481    164.391        0.1523         1.207      11
   2  -92.35708    167.689         0.161         0.793      10
   3  -92.36413    169.578        0.0047         0.039       9

VASP's OSZICAR for SiSnSe4, on the final 5×5×5 k-mesh:
       N       E                     dE             d eps       ncg     rms          rms(c)
DAV:   1    -0.924049042164E+02   -0.92405E+02   -0.10307E+00  2288   0.116E+01    0.173E+00
DAV:   2    -0.923642877368E+02    0.40616E-01   -0.11847E-01  2144   0.654E+00    0.114E+00
DAV:   3    -0.923649175687E+02   -0.62983E-03   -0.44540E-02  2464   0.232E+00    0.559E-01
DAV:   4    -0.923654004471E+02   -0.48288E-03   -0.55313E-03  2160   0.139E+00    0.277E-01
DAV:   5    -0.923653559060E+02    0.44541E-04   -0.75183E-04  2184   0.470E-01    0.441E-02
DAV:   6    -0.923653220638E+02    0.33842E-04   -0.81787E-05  2240   0.112E-01    0.292E-02
DAV:   7    -0.923652959432E+02    0.26121E-04   -0.22383E-05  2200   0.242E-02    0.437E-03
DAV:   8    -0.923652921752E+02    0.37680E-05   -0.70382E-07  1048   0.230E-02    0.302E-03
DAV:   9    -0.923652868258E+02    0.53494E-05   -0.35314E-07  1048   0.114E-02    0.119E-03
DAV:  10    -0.923652875356E+02   -0.70982E-06   -0.16789E-07   992   0.100E-02
   1 F= -.92365288E+02 E0= -.92365288E+02  d E =-.743105E-13

Si3Sn2Se10, as DFT relaxed it:
I-4; a 13.112, b 13.112, c 9.695, α 90.0, β 90.0, γ 90.0
Si 8g 0.692 0.603 0.257
Si 2d 0.000 0.500 0.750
Si 2a 0.000 0.000 0.000
Sn 8g 0.201 0.600 0.004
Se 8g 0.647 0.462 0.383
Se 8g 0.037 0.643 0.873
Se 8g 0.162 0.439 0.144
Se 8g 0.050 0.140 0.633
Se 8g 0.749 0.264 0.631
Si has 4 Se at 2.27–2.29 Å; Sn has 4 Se at 2.55–2.56 Å.

The relaxation of Si3Sn2Se10 on the coarser k-mesh, printed by the script:
step   energy/eV  volume/Å³  force/(eV/Å)  pressure/GPa  cycles
   1  -446.35677    807.036        0.1551         1.183      10
   2  -446.40334    823.215        0.1635         0.777      10
   3  -446.43473    833.381        0.0063         0.008      12

VASP's OSZICAR for Si3Sn2Se10, on the final 3×3×3 k-mesh:
       N       E                     dE             d eps       ncg     rms          rms(c)
DAV:   1    -0.446539611376E+03   -0.44654E+03   -0.47458E+00  3120   0.130E+01    0.400E+00
DAV:   2    -0.446446703758E+03    0.92908E-01   -0.42106E-01  3144   0.530E+00    0.277E+00
DAV:   3    -0.446458023257E+03   -0.11319E-01   -0.25422E-01  3184   0.249E+00    0.701E-01
DAV:   4    -0.446453257280E+03    0.47660E-02   -0.43429E-02  3096   0.150E+00    0.413E-01
DAV:   5    -0.446453193963E+03    0.63317E-04   -0.38254E-03  3152   0.453E-01    0.117E-01
DAV:   6    -0.446453039079E+03    0.15488E-03   -0.67205E-04  2864   0.153E-01    0.447E-02
DAV:   7    -0.446452939448E+03    0.99631E-04   -0.17794E-04  2672   0.543E-02    0.121E-02
DAV:   8    -0.446452936769E+03    0.26790E-05   -0.23762E-06  1512   0.341E-02
   1 F= -.44645294E+03 E0= -.44645294E+03  d E =-.327882E-15

SiSn2Se4, as DFT relaxed it:
P21/c; a 8.625, b 7.365, c 13.327, α 90.0, β 109.0, γ 90.0
Si 4e 0.204 0.755 0.649
Sn 4e 0.560 0.625 0.862
Sn 4e 0.054 0.634 0.870
Se 4e 0.931 0.776 0.557
Se 4e 0.277 0.515 0.269
Se 4e 0.745 0.514 0.262
Se 4e 0.364 0.717 0.042
Si has 4 Se at 2.27–2.29 Å; Sn has 3 or 5 Se at 2.78–3.08 Å.

The relaxation of SiSn2Se4 on the coarser k-mesh, printed by the script:
step   energy/eV  volume/Å³  force/(eV/Å)  pressure/GPa  cycles
   1  -469.22898    845.413        0.1162        -0.555      10
   2  -469.29153    828.611        0.1181        -0.289      11
   3  -469.36053    815.709         0.078        -0.144      10
   4  -469.39319    803.369         0.031        -0.005      10
   5   -469.3957    800.173        0.0091         0.018      12

VASP's OSZICAR for SiSn2Se4, on the final 3×3×2 k-mesh:
       N       E                     dE             d eps       ncg     rms          rms(c)
DAV:   1    -0.469569164437E+03   -0.46957E+03   -0.65048E+00  3824   0.134E+01    0.332E+00
DAV:   2    -0.469506352141E+03    0.62812E-01   -0.62690E-01  4456   0.600E+00    0.241E+00
DAV:   3    -0.469544338164E+03   -0.37986E-01   -0.34836E-01  4600   0.188E+00    0.719E-01
DAV:   4    -0.469540770907E+03    0.35673E-02   -0.67381E-02  4248   0.131E+00    0.348E-01
DAV:   5    -0.469540656213E+03    0.11469E-03   -0.10064E-02  4136   0.498E-01    0.830E-02
DAV:   6    -0.469540286255E+03    0.36996E-03   -0.13812E-03  4352   0.227E-01    0.478E-02
DAV:   7    -0.469539784872E+03    0.50138E-03   -0.25673E-04  3696   0.102E-01    0.144E-02
DAV:   8    -0.469539742953E+03    0.41919E-04   -0.90878E-06  2016   0.433E-02    0.554E-03
DAV:   9    -0.469539630616E+03    0.11234E-03   -0.98713E-06  1936   0.534E-02    0.234E-03
DAV:  10    -0.469539638069E+03   -0.74531E-05   -0.91011E-06  1840   0.527E-02
   1 F= -.46953964E+03 E0= -.46953964E+03  d E =-.175978E-21

Si, as DFT relaxed it:
Fd-3m (origin choice 1); a 5.431, b 5.431, c 5.431, α 90.0, β 90.0, γ 90.0
Si 8a 0.250 0.250 0.250
Si has 4 neighbours at 2.35 Å.

The relaxation of Si on the coarser k-mesh, printed by the script:
step  energy/eV  volume/Å³  force/(eV/Å)  pressure/GPa  cycles
   1  -17.39534      40.33             0        -0.631       6
   2  -17.39587     40.047             0         0.058       9

VASP's OSZICAR for Si, on the final 11×11×11 k-mesh:
       N       E                     dE             d eps       ncg     rms          rms(c)
DAV:   1    -0.174033457914E+02   -0.17403E+02   -0.31831E-01  3840   0.149E+00    0.244E+00
DAV:   2    -0.174041283058E+02   -0.78251E-03   -0.33758E-03  5040   0.170E-01    0.167E+00
DAV:   3    -0.174040156921E+02    0.11261E-03   -0.13377E-04  3920   0.362E-02    0.394E-01
DAV:   4    -0.174040644098E+02   -0.48718E-04   -0.42120E-06  4784   0.664E-03    0.223E-02
DAV:   5    -0.174040669859E+02   -0.25760E-05   -0.59584E-07  4464   0.213E-03    0.268E-03
DAV:   6    -0.174040669708E+02    0.15058E-07   -0.26369E-08  3376   0.498E-04
   1 F= -.17404067E+02 E0= -.17404067E+02  d E =-.169511E-09

Se, as DFT relaxed it:
P3221; a 4.321, b 4.321, c 5.025, α 90.0, β 90.0, γ 120.0
Se 3b 0.227 0.000 0.167
Se–Se contacts of 2.39 Å.

The relaxation of Se on the coarser k-mesh, printed by the script:
step  energy/eV  volume/Å³  force/(eV/Å)  pressure/GPa  cycles
   1  -42.43173     93.942        0.1435        -0.918       8
   2  -42.44611     92.073        0.1413        -0.785      10
   3  -42.48799      84.55        0.1591        -0.016      11
   4  -42.49432     79.294        0.0917         0.729      10
   5   -42.4967     81.234        0.0034         0.011      10

VASP's OSZICAR for Se, on the final 9×9×7 k-mesh:
       N       E                     dE             d eps       ncg     rms          rms(c)
DAV:   1    -0.424946337208E+02   -0.42495E+02   -0.27271E-01  3408   0.328E+00    0.180E-01
DAV:   2    -0.424967003048E+02   -0.20666E-02   -0.12193E-02  4392   0.531E-01    0.134E-01
DAV:   3    -0.424969754998E+02   -0.27519E-03   -0.60972E-04  3792   0.162E-01    0.247E-02
DAV:   4    -0.424969859569E+02   -0.10457E-04   -0.82491E-05  4392   0.472E-02    0.141E-02
DAV:   5    -0.424969899568E+02   -0.39999E-05   -0.12742E-05  3912   0.255E-02    0.354E-03
DAV:   6    -0.424969902246E+02   -0.26774E-06   -0.15070E-06  3768   0.547E-03
   1 F= -.42496990E+02 E0= -.42496990E+02  d E =-.401412E-13

SiO2, as DFT relaxed it:
P3221; a 4.863, b 4.863, c 5.373, α 90.0, β 90.0, γ 120.0
Si 3a 0.000 0.464 0.333
O 6c 0.132 0.722 0.556
Si has 4 O at 1.61–1.62 Å.

The relaxation of SiO2 on the coarser k-mesh, printed by the script:
step  energy/eV  volume/Å³  force/(eV/Å)  pressure/GPa  cycles
   1  -88.07695    113.867        0.0463        -0.839       9
   2  -88.09082    111.604        0.0394        -0.393      10
   3  -88.09409    109.808         0.026        -0.094      11
   4  -88.09419    110.044        0.0043         0.047      11

VASP's OSZICAR for SiO2, on the final 6×6×4 k-mesh:
       N       E                     dE             d eps       ncg     rms          rms(c)
DAV:   1    -0.881261373132E+02   -0.88126E+02   -0.13329E+00  2960   0.824E+00    0.309E+00
DAV:   2    -0.880983415872E+02    0.27796E-01   -0.99596E-02  3472   0.250E+00    0.250E+00
DAV:   3    -0.880947841056E+02    0.35575E-02   -0.27158E-02  3616   0.875E-01    0.635E-01
DAV:   4    -0.880943534886E+02    0.43062E-03   -0.31748E-03  3808   0.584E-01    0.208E-01
DAV:   5    -0.880942916408E+02    0.61848E-04   -0.31457E-04  3312   0.106E-01    0.732E-02
DAV:   6    -0.880943039169E+02   -0.12276E-04   -0.28413E-05  3408   0.326E-02    0.492E-02
DAV:   7    -0.880943063349E+02   -0.24180E-05   -0.53708E-06  2640   0.245E-02
   1 F= -.88094306E+02 E0= -.88094306E+02  d E =-.463303E-27

The lowest states of the two searches for SiSe2, in the potential:
group  atoms  Å³/atom  meV/atom
Cmce      12    25.57       0.0
Cmce      12    25.58       0.0
P21/c     12    25.94       0.2
P21/c     12    25.95       0.2
P-1       12    26.12       0.5
P21       24    26.09       1.2
P-1       12    26.09       1.6
P1        24    26.08       2.2
P21/c     24    26.58       2.6
P21/c     24    26.58       2.6
Pc        24    26.09       3.4
C2/c      12    26.20       3.5

The lowest of them:
Cmce; a 10.935, b 11.432, c 4.909, α 90.0, β 90.0, γ 90.0
Si 8d 0.368 0.000 0.500
Se 8f 0.500 0.618 0.229
Se 8e 0.250 0.875 0.250
Si has 4 Se at 2.28 Å.

The lowest states of the two searches for SiSnSe4, in the potential:
group  atoms  Å³/atom  meV/atom
I-4        6    27.40       0.0
I-4        6    27.40       0.0
P1        24    27.41       4.0
C2        24    27.43       4.1
P1        18    27.43       5.4
P1        24    27.47       6.6
P1        24    27.47       6.6
P1        24    27.44       7.0
P1        24    27.44       7.0
P1        24    27.40       7.0
P1        24    27.43       7.1
Pc        24    27.41       7.6

The lowest of them:
I-4; a 5.782, b 5.782, c 9.835, α 90.0, β 90.0, γ 90.0
Si 2a 0.000 0.000 0.000
Sn 2d 0.500 0.000 0.250
Se 8g 0.221 0.254 0.119
Si has 4 Se at 2.27 Å; Sn has 4 Se at 2.54 Å.

The lowest states of the two searches for Si2SnSe6, in the potential:
group  atoms  Å³/atom  meV/atom
P-1       18    26.70       0.0
Fdd2      18    28.43       0.1
Fdd2      18    28.43       0.1
I-4       18    26.58       0.8
C2        18    26.65       1.2
C2        18    26.65       1.2
C2        18    26.58       1.2
C2        18    26.59       1.2
P1        18    26.62       1.4
P1        18    26.64       1.4
P1        18    26.61       2.0
Fdd2      18    26.66       2.8

The lowest of them:
P-1; a 6.571, b 6.587, c 13.257, α 76.0, β 77.1, γ 60.4
Si 2i 0.980 0.149 0.570
Si 2i 0.228 0.061 0.801
Sn 2i 0.567 0.399 0.798
Se 2i 0.638 0.480 0.601
Se 2i 0.304 0.116 0.623
Se 2i 0.953 0.807 0.609
Se 2i 0.193 0.361 0.872
Se 2i 0.903 0.013 0.867
Se 2i 0.528 0.733 0.878
Si has 4 Se at 2.27–2.29 Å; Sn has 4 Se at 2.51–2.55 Å.

The lowest states of the two searches for Si3Sn2Se10, in the potential:
group  atoms  Å³/atom  meV/atom
I-4       30    26.90       0.0
I-4       30    26.90       0.0
C2        30    26.90       5.8
C2        30    26.90       5.8
P1        30    26.88       6.8
P1        30    26.88       6.8
C2        30    26.89       7.3
P1        30    26.89       8.2
P1        30    26.91       8.5
P1        30    26.91       8.6
P1        30    26.89       9.5
P1        30    26.90       9.5

The lowest of them:
I-4; a 12.891, b 12.891, c 9.713, α 90.0, β 90.0, γ 90.0
Si 8g 0.307 0.603 0.243
Si 2d 0.000 0.500 0.750
Si 2b 0.000 0.000 0.500
Sn 8g 0.799 0.600 0.497
Se 8g 0.352 0.460 0.117
Se 8g 0.963 0.645 0.627
Se 8g 0.841 0.439 0.357
Se 8g 0.952 0.139 0.867
Se 8g 0.249 0.264 0.869
Si has 4 Se at 2.26–2.29 Å; Sn has 4 Se at 2.53–2.54 Å.

The lowest states of the two searches for SiSnSe3, in the potential:
group  atoms  Å³/atom  meV/atom
P21/c     20    26.73       0.0
P21/c     20    26.73       0.0
P21/c     20    27.32       8.4
P21/c     20    27.33       8.4
P-1       20    27.57      15.3
C2/m      10    26.77      17.9
C2/m      10    26.78      17.9
P-1       10    27.53      18.0
Cc        20    27.59      18.6
P-1       20    26.94      18.8
P-1       20    26.99      19.1
P-1       10    27.59      21.0

The lowest of them:
P21/c; a 7.424, b 10.750, c 6.964, α 90.0, β 105.9, γ 90.0
Si 4e 0.684 0.214 0.509
Sn 4e 0.870 0.933 0.220
Se 4e 0.768 0.013 0.579
Se 4e 0.950 0.325 0.592
Se 4e 0.485 0.222 0.190
Si has 4 Se at 2.24–2.31 Å; Sn has 5 Se at 2.73–3.19 Å.

The lowest states of the two searches for SiSn2Se4, in the potential:
group  atoms  Å³/atom  meV/atom
P21/c     28    27.18       0.0
P21/c     28    27.18       0.0
Pc        28    27.13       5.4
Pna21     28    27.01       5.7
Pna21     28    27.01       5.7
Pc        28    26.90      10.9
P21/c     28    26.48      12.2
P21/c     28    26.48      12.2
P21       14    26.68      12.5
P21       14    26.68      12.5
P1        28    26.84      14.3
P21       28    27.00      14.4

The lowest of them:
P21/c; a 8.487, b 7.112, c 13.309, α 90.0, β 108.7, γ 90.0
Si 4e 0.703 0.247 0.647
Sn 4e 0.059 0.129 0.864
Sn 4e 0.555 0.141 0.872
Se 4e 0.427 0.270 0.554
Se 4e 0.774 0.014 0.266
Se 4e 0.245 0.025 0.260
Se 4e 0.868 0.228 0.042
Si has 4 Se at 2.26–2.28 Å; Sn has 3 or 5 Se at 2.76–3.04 Å.

The lowest states of the two searches for Si2Se3O, in the potential:
group  atoms  Å³/atom  meV/atom
P1        18    25.53       0.0
P1        18    25.53       0.0
P1        18    25.64       1.2
P1        18    25.64       1.2
P1        18    24.65       1.9
P1        18    24.65       1.9
P1        18    25.93       2.1
P1        18    25.92       2.1
P1        18    25.89       5.8
P1        18    25.88       5.8
Cm        12    22.62       8.8
P1        18    25.13       8.9

The lowest of them:
P1; a 6.715, b 6.872, c 10.835, α 72.8, β 74.3, γ 87.5
Si 0.535 0.455 0.471
Si 0.278 0.716 0.026
Si 0.573 0.671 0.713
Si 0.445 0.386 0.228
Si 0.910 0.359 0.285
Si 0.554 0.140 0.774
Se 0.545 0.766 0.499
Se 0.970 0.699 0.178
Se 0.366 0.045 0.992
Se 0.326 0.222 0.647
Se 0.240 0.643 0.843
Se 0.771 0.397 0.759
Se 0.733 0.209 0.183
Se 0.176 0.153 0.311
Se 0.787 0.907 0.726
O 0.445 0.498 0.340
O 0.762 0.360 0.432
O 0.434 0.558 0.091
Si has 4 Se/O at 1.62–2.28 Å.

The lowest states of the two searches for SiSeO, in the potential:
group  atoms  Å³/atom  meV/atom
P1        12    20.68       0.0
Cmc21      6    20.14       2.7
Cmc21      6    20.12       2.7
Pnma      12    20.14       3.5
Pnma      12    20.13       3.5
P21       24    20.51       6.5
P21       24    20.49       6.5
P21       24    20.39       6.9
P1        54    20.51       7.9
Cmc21     18    20.45       8.0
P21/c     12    20.72       8.2
P21/c     12    20.75       8.9

The lowest of them:
P1; a 5.082, b 6.070, c 8.919, α 107.6, β 106.1, γ 94.4
Si 0.090 0.286 0.953
Si 0.571 0.003 0.953
Si 0.257 0.526 0.719
Si 0.071 0.348 0.360
Se 0.378 0.227 0.546
Se 0.758 0.010 0.215
Se 0.251 0.534 0.215
Se 0.950 0.647 0.538
O 0.117 0.444 0.841
O 0.523 0.731 0.839
O 0.768 0.168 0.902
O 0.267 0.076 0.919
Si has 4 Se/O at 1.60–2.28 Å.

The lowest states of the two searches for Si5Se6O4, in the potential:
group  atoms  Å³/atom  meV/atom
P1        30    21.91       0.0
P1        30    22.62       2.0
P1        30    22.50       5.5
P1        30    22.15       6.1
P1        15    23.32      13.0
P1        30    22.11      13.3
P-1       30    22.23      19.4
P1        15    23.45      22.6
P1        15    22.09      25.7
P1        15    22.85      26.7
P1        15    22.59      29.9
P1        30    22.24      31.7

The lowest of them:
P1; a 5.249, b 10.710, c 11.722, α 94.0, β 90.7, γ 90.6
Si 0.484 0.322 0.293
Si 0.266 0.015 0.289
Si 0.270 0.003 0.814
Si 0.774 0.612 0.547
Si 0.762 0.786 0.311
Si 0.769 0.772 0.763
Si 0.629 0.466 0.737
Si 0.987 0.489 0.338
Si 0.293 0.211 0.065
Si 0.129 0.322 0.797
Se 0.476 0.160 0.407
Se 0.512 0.909 0.677
Se 0.006 0.098 0.159
Se 0.494 0.706 0.436
Se 0.028 0.132 0.713
Se 0.007 0.928 0.417
Se 0.570 0.628 0.866
Se 0.035 0.858 0.902
Se 0.507 0.875 0.181
Se 0.545 0.102 0.941
Se 0.063 0.361 0.987
Se 0.972 0.634 0.205
O 0.741 0.398 0.326
O 0.913 0.409 0.744
O 0.902 0.703 0.650
O 0.996 0.550 0.469
O 0.493 0.277 0.158
O 0.240 0.410 0.313
O 0.603 0.509 0.607
O 0.411 0.363 0.759
Si has 4 Se/O at 1.60–2.29 Å.

The lowest states of the two searches for Si2SnSe5O, in the potential:
group  atoms  Å³/atom  meV/atom
P-1       18    25.97       0.0
P1        18    25.46       1.8
P1        18    25.75       3.2
P1        18    26.75       3.3
Cc        18    25.67       3.6
P1        18    29.01       5.0
P1        18    29.45       8.4
P1        36    29.05       9.7
P1        18    29.25      10.0
P1        36    29.20      10.0
P1        36    29.14      10.0
P1        18    29.20      10.1

The lowest of them:
P-1; a 4.823, b 6.456, c 15.376, α 89.0, β 89.5, γ 77.5
Si 2i 0.508 0.913 0.587
Si 2i 0.057 0.869 0.724
Sn 2i 0.523 0.951 0.894
Se 2i 0.362 0.790 0.462
Se 2i 0.755 0.154 0.781
Se 2i 0.858 0.649 0.644
Se 2i 0.187 0.233 0.979
Se 2i 0.300 0.663 0.830
O 2i 0.259 0.977 0.660
Si has 4 Se/O at 1.63–2.29 Å; Sn has 4 Se at 2.53–2.56 Å.

The lowest states of the two searches for Si2SnSe4O, in the potential:
group  atoms  Å³/atom  meV/atom
P-1       16    24.22       0.0
C2/c      16    23.46      10.4
P-1       16    24.57      11.2
P-1       32    25.42      17.3
P1        32    24.98      18.1
P1        32    26.20      22.2
P1        32    24.25      26.9
P1        16    27.03      30.8
P1         8    23.49      35.3
P1        16    24.56      36.9
P1        16    26.41      38.1
P1        32    25.57      40.7

The lowest of them:
P-1; a 5.821, b 7.310, c 9.747, α 96.1, β 103.1, γ 103.3
Si 2i 0.035 0.187 0.085
Si 2i 0.583 0.325 0.257
Sn 2i 0.760 0.328 0.615
Se 2i 0.643 0.082 0.366
Se 2i 0.085 0.110 0.863
Se 2i 0.259 0.403 0.579
Se 2i 0.750 0.357 0.065
O 2i 0.293 0.315 0.193
Si has 4 Se/O at 1.63–2.31 Å; Sn has 4 Se at 2.71–3.04 Å.

The lowest states of the two searches for Si2Sn3Se6O, in the potential:
group  atoms  Å³/atom  meV/atom
P1        24    25.71       0.0
P1        24    25.66       2.8
P1        24    27.71       3.5
P1        24    27.41       4.5
P1        24    27.43       4.7
P1        24    26.12       6.3
P1        24    27.74      18.3
P1        24    26.84      18.6
P1        24    26.85      23.2
P1        48    26.85      25.2
P1        24    26.44      27.7
P1        24    27.03      31.3

The lowest of them:
P1; a 7.014, b 8.561, c 11.697, α 76.5, β 75.7, γ 66.6
Si 0.479 0.104 0.862
Si 0.292 0.207 0.317
Si 0.561 0.768 0.785
Si 0.556 0.805 0.073
Sn 0.719 0.413 0.333
Sn 0.073 0.143 0.616
Sn 0.005 0.978 0.040
Sn 0.776 0.890 0.433
Sn 0.410 0.463 0.669
Sn 0.347 0.486 0.033
Se 0.078 0.243 0.190
Se 0.814 0.756 0.170
Se 0.712 0.598 0.949
Se 0.709 0.173 0.532
Se 0.674 0.268 0.835
Se 0.223 0.780 0.821
Se 0.130 0.411 0.437
Se 0.278 0.744 0.187
Se 0.597 0.234 0.204
Se 0.773 0.641 0.631
Se 0.167 0.291 0.822
Se 0.362 0.943 0.434
O 0.473 0.998 0.998
O 0.579 0.954 0.777
Si has 4 Se/O at 1.63–2.32 Å; Sn has 3 to 6 Se at 2.71–3.30 Å.
